# Optical properties: TiSi3PbSe9, polymorph S59

The nominal charges in TiSi3PbSe9 are Ti +4, Si +4, Pb +2 and Se -2.

Optical properties of TiSi3PbSe9 in polymorph S59
Structure: S59 (P1), 28 atoms
Method: independent electrons in r²SCAN+rVV10, shifted by 0.62 eV to HSE06's gap
Left out: excitons, local fields (not in the ±; a field response has them), transitions that need a phonon, spin–orbit coupling in the spectrum, bands over 23 eV up
Not converged: absorption just above the edge, and so its onset and a film's efficiency


VASP, diagonal of the static dielectric tensor before the shift (principal values and birefringence use the whole tensor)
     E(ev)        X           Y           Z
    0.000000    8.042649    8.049051    6.491181

VASP, HSE06's levels at the band edges (eV)
 k-point     7 :       0.0000    0.5000    0.5000
  band No.  band energies     occupation
     93       1.2946      2.00000
     94       1.5332      2.00000
     95       3.7846      0.00000
     96       3.8921      0.00000
 k-point     9 :       0.5000   -0.5000    0.0000
  band No.  band energies     occupation
     93       1.1887      2.00000
     94       1.3031      2.00000
     95       3.5453      0.00000
     96       3.7259      0.00000

Direct transitions in r²SCAN+rVV10, with oscillator strengths f along x, y, z
lowest: 1.562 eV at (0.5, -0.5, 0), (Se p 91%) → (Ti d 88%), f = 0.0697, 0.0001, 0.0026

First and highest prominent peaks of the mean ε₂ below 12 eV
5.78 eV: 9.00, Se p → Se p 26% and Se p → Ti d 17%

Highest prominent peak of the loss function below 23 eV
19.4 eV: 2.92

Colour of daylight after 10 µm (CIELAB)
after the shift: L* 69, a* 65, b* 117
with no shift: L* 0, a* 0, b* 0

Values (± is the change between k-meshes, and at least the last digit)
Gap in r²SCAN+rVV10 (eV): 1.39
Gap in HSE06 (eV): 2.01 ± 0.01
Least direct gap after the shift (eV): 2.18 ± 0.01
Gap in HSE06 with r²SCAN's spin–orbit change (eV): 1.99 ± 0.01
Mean electronic permittivity after the shift: 6.72 ± 0.01
Most that the missing bands could add to it, by the sum rule: 0.09
Mean permittivity with no shift: 7.53
Mean index at 1064 nm: 2.664 ± 0.002
Birefringence at 1064 nm without local fields: 0.332 ± 0.001
Energy at which absorption first reaches 1 per µm (eV): 2.19 ± 0.01
Absorption 0.5 eV above the least direct gap (1/µm): 11.7 ± 0.2
Exciton's radius in the hydrogen model (Å): 4.2 (under the model's least radius, 8; binding: no value)
Ideal solar efficiency of a 500 nm film (%): 16.8 ± 0.2
Solar limit of a perfect absorber with the same gap (%): 22.6 ± 0.2



Wall time and hardware
Rough PBE steps, only to start the orbitals (for the spectrum), in VASP at 600 eV, 28 atoms of S59 (P1), 8 k-points, 120 bands: 380 s on 16 CPU cores (Intel(R) Xeon(R) Processor)
r²SCAN+rVV10, self-consistent (for the spectrum), in VASP at 600 eV, 28 atoms of S59 (P1), 8 k-points, 120 bands: 420 s on 16 CPU cores (Intel(R) Xeon(R) Processor)
r²SCAN+rVV10, dielectric function at the held density (for the spectrum), in VASP at 600 eV, 28 atoms of S59 (P1), 18 k-points, 320 bands: 924 s on 16 CPU cores (Intel(R) Xeon(R) Processor)
r²SCAN+rVV10, dielectric function at the held density (for the spectrum), in VASP at 600 eV, 28 atoms of S59 (P1), 48 k-points, 320 bands: 2604 s on 16 CPU cores (Intel(R) Xeon(R) Processor)
r²SCAN+rVV10, dipoles at single k-points at the held density (for the spectrum), in VASP at 600 eV, 28 atoms of S59 (P1), 4 k-points, 128 bands: 206 s on 16 CPU cores (Intel(R) Xeon(R) Processor)
Rough PBE steps, only to start the orbitals (for HSE06's gap), in VASP at 500 eV, 28 atoms of S59 (P1), 8 k-points, 120 bands: 82 s on 16 CPU cores (AMD EPYC)
r²SCAN, self-consistent (for HSE06's gap), in VASP at 500 eV, 28 atoms of S59 (P1), 8 k-points, 120 bands: 148 s on 16 CPU cores (AMD EPYC)
r²SCAN, continued with the band edges' points (for HSE06's gap), in VASP at 500 eV, 28 atoms of S59 (P1), 9 k-points, 120 bands: 165 s on 16 CPU cores (AMD EPYC)
HSE06, self-consistent from converged r²SCAN orbitals (for HSE06's gap), in VASP at 500 eV, 28 atoms of S59 (P1), 9 k-points, 120 bands: 3460 s on 16 CPU cores (AMD EPYC)
Rough PBE steps, only to start the orbitals (for the error bar of HSE06's gap), in VASP at 500 eV, 28 atoms of S59 (P1), 4 k-points, 120 bands: 55 s on 16 CPU cores (AMD EPYC)
r²SCAN, self-consistent (for the error bar of HSE06's gap), in VASP at 500 eV, 28 atoms of S59 (P1), 4 k-points, 120 bands: 93 s on 16 CPU cores (AMD EPYC)
r²SCAN, continued with the band edges' points (for the error bar of HSE06's gap), in VASP at 500 eV, 28 atoms of S59 (P1), 5 k-points, 120 bands: 124 s on 16 CPU cores (AMD EPYC)
HSE06, self-consistent from converged r²SCAN orbitals (for the error bar of HSE06's gap), in VASP at 500 eV, 28 atoms of S59 (P1), 5 k-points, 128 bands: 839 s on 16 CPU cores (AMD EPYC)
Rough PBE steps, only to start the orbitals (for the spin–orbit change), in VASP at 500 eV, 28 atoms of S59 (P1), 4 k-points, 120 bands: 43 s on 16 CPU cores (AMD EPYC)
r²SCAN, self-consistent (for the spin–orbit change), in VASP at 500 eV, 28 atoms of S59 (P1), 4 k-points, 120 bands: 86 s on 16 CPU cores (AMD EPYC)
r²SCAN, continued with the band edges' points (for the spin–orbit change), in VASP at 500 eV, 28 atoms of S59 (P1), 5 k-points, 120 bands: 94 s on 16 CPU cores (AMD EPYC)
Rough PBE steps, only to start the orbitals of spinors (for the spin–orbit change), in VASP at 500 eV, 28 atoms of S59 (P1), 4 k-points, 240 bands: 220 s on 16 CPU cores (AMD EPYC)
r²SCAN with spin–orbit coupling, self-consistent (for the spin–orbit change), in VASP at 500 eV, 28 atoms of S59 (P1), 4 k-points, 240 bands: 443 s on 16 CPU cores (AMD EPYC)
r²SCAN with spin–orbit coupling, continued with the band edges' points (for the spin–orbit change), in VASP at 500 eV, 28 atoms of S59 (P1), 5 k-points, 240 bands: 328 s on 16 CPU cores (AMD EPYC)

Further known sources of error: the limited number of empty bands.
